# A search for the first reaction for S1: HgXe2F6

Its self-consistent runs, the preliminary ones and those for corrections included. Energies and band edges depend on the cutoff and k-points, and different programs and functionals share no zero
| Program | Functional | Cutoff (eV) | Cell | Å³/atom | k-points | Energy (eV) | Pressure (GPa) | Largest force (eV/Å) |
| --- | --- | --- | --- | --- | --- | --- | --- | --- |
| VASP | r2scan+rvv10 (spin) | 500 | Hg4F8 | 13.007 | 12 | −237.03781 |  | 0.0681 |
| VASP | r2scan+rvv10 | 600 | Hg4F8 | 12.721 | 10 | −237.05006 | 0.103 | 0.0064 |
| VASP | r2scan+rvv10 | 600 | Hg4F8 | 12.721 | 36 | −237.05403 | 0.088 | 0.0061 |
| VASP | r2scan+rvv10 (spin) | 500 | Xe1F2 | 21.201 | 12 | −30.94850 |  | 0.0185 |
| VASP | r2scan+rvv10 | 600 | Xe1F2 | 20.193 | 12 | −30.93841 | 0.003 | 0.0066 |
| VASP | r2scan+rvv10 | 600 | Xe1F2 | 20.193 | 40 | −30.93854 | −0.004 | 0.0087 |
| VASP | r2scan+rvv10 (spin) | 500 | Hg1F2 | 14.206 | 10 | −59.24283 |  | 0.0000 |
| VASP | r2scan+rvv10 | 600 | Hg1F2 | 14.057 | 8 | −59.24076 | 0.031 | 0.0000 |
| VASP | r2scan+rvv10 | 600 | Hg1F2 | 14.057 | 29 | −59.24257 | −0.012 | 0.0000 |
| VASP | r2scan+rvv10 (spin) | 500 | Xe2F8 | 17.007 | 14 | −76.44553 |  | 0.2129 |
| VASP | r2scan+rvv10 | 600 | Xe2F8 | 15.686 | 10 | −76.53116 | 0.009 | 0.0184 |
| VASP | r2scan+rvv10 | 600 | Xe2F8 | 15.660 | 11 | −76.53155 | 0.002 | 0.0062 |
| VASP | r2scan+rvv10 | 600 | Xe2F8 | 15.660 | 42 | −76.53153 | 0.005 | 0.0059 |
| VASP | r2scan+rvv10 (spin) | 500 | F8Xe2 | 16.887 | 14 | −76.46935 |  | 0.1821 |
| VASP | r2scan+rvv10 | 600 | F8Xe2 | 15.639 | 10 | −76.53189 | 0.062 | 0.0074 |
| VASP | r2scan+rvv10 | 600 | F8Xe2 | 15.685 | 11 | −76.53124 | −0.010 | 0.0105 |
| VASP | r2scan+rvv10 | 600 | F8Xe2 | 15.685 | 42 | −76.53137 | −0.029 | 0.0105 |
